# Searches of neighbouring compositions: BaSr2Br3Cl3

DFT here is VASP in r²SCAN+rVV10. “The potential” is a learned interatomic potential.

BaSr3Br4Cl4, as DFT relaxed it:
P21/m; a 12.092, b 4.621, c 12.185, α 90.0, β 98.6, γ 90.0
Ba 2e 0.696 0.750 0.070
Sr 2e 0.073 0.750 0.199
Sr 2e 0.427 0.250 0.311
Sr 2e 0.807 0.250 0.430
Br 2e 0.905 0.250 0.070
Br 2e 0.428 0.750 0.106
Br 2e 0.071 0.250 0.403
Br 2e 0.598 0.750 0.431
Cl 2e 0.643 0.250 0.221
Cl 2e 0.791 0.750 0.847
Cl 2e 0.712 0.250 0.642
Cl 2e 0.860 0.750 0.294
Ba has 9 Br/Cl at 3.08–3.42 Å; Sr has 9 Br/Cl at 2.94–3.42 Å.

The relaxation of BaSr3Br4Cl4 on the coarser k-mesh, printed by the script:
step   energy/eV  volume/Å³  force/(eV/Å)  pressure/GPa  cycles
   1   -387.9305    663.722        0.0244         0.637       9
   2  -387.94475    677.084        0.0242        -0.156      10
   3  -387.94883    673.272        0.0031         0.005      12

VASP's OSZICAR for BaSr3Br4Cl4, on the final 5×2×2 k-mesh:
       N       E                     dE             d eps       ncg     rms          rms(c)
DAV:   1    -0.388005634585E+03   -0.38801E+03   -0.60277E+00  3390   0.844E+00    0.131E+01
DAV:   2    -0.387999763861E+03    0.58707E-02   -0.49209E-01  5550   0.393E+00    0.762E+00
DAV:   3    -0.387977861340E+03    0.21903E-01   -0.26686E-01  4005   0.155E+00    0.114E+00
DAV:   4    -0.387984085658E+03   -0.62243E-02   -0.10339E-01  4275   0.913E-01    0.693E-01
DAV:   5    -0.387978580383E+03    0.55053E-02   -0.13138E-02  4740   0.340E-01    0.453E-01
DAV:   6    -0.387978185758E+03    0.39463E-03   -0.90844E-03  4455   0.220E-01    0.107E-01
DAV:   7    -0.387978216484E+03   -0.30726E-04   -0.74333E-04  5100   0.920E-02    0.112E-01
DAV:   8    -0.387978168825E+03    0.47659E-04   -0.11631E-04  4455   0.358E-02    0.503E-02
DAV:   9    -0.387978161374E+03    0.74506E-05   -0.15007E-04  4125   0.276E-02    0.156E-02
DAV:  10    -0.387978159698E+03    0.16759E-05   -0.21886E-05  4035   0.183E-02
   1 F= -.38797816E+03 E0= -.38797816E+03  d E =-.210975E-26

BaSrBr2Cl2, as DFT relaxed it:
P21/m; a 7.993, b 4.687, c 9.291, α 90.0, β 90.9, γ 90.0
Ba 2e 0.764 0.250 0.626
Sr 2e 0.267 0.250 0.882
Br 2e 0.530 0.250 0.323
Br 2e 0.027 0.250 0.164
Cl 2e 0.641 0.250 0.942
Cl 2e 0.148 0.250 0.577
Ba has 9 Br/Cl at 3.10–3.47 Å; Sr has 9 Br/Cl at 2.95–3.44 Å.

The relaxation of BaSrBr2Cl2 on the coarser k-mesh, printed by the script:
step   energy/eV  volume/Å³  force/(eV/Å)  pressure/GPa  cycles
   1  -202.11664     342.92        0.0249         0.638       9
   2  -202.12433    349.823        0.0288        -0.124      15
   3   -202.1265    347.988        0.0023         0.034      11

VASP's OSZICAR for BaSrBr2Cl2, on the final 5×3×3 k-mesh:
       N       E                     dE             d eps       ncg     rms          rms(c)
DAV:   1    -0.202115903141E+03   -0.20212E+03   -0.25491E+00  2112   0.825E+00    0.125E+01
DAV:   2    -0.202130063990E+03   -0.14161E-01   -0.17127E-01  3308   0.274E+00    0.796E+00
DAV:   3    -0.202128510422E+03    0.15536E-02   -0.43715E-02  2792   0.103E+00    0.239E+00
DAV:   4    -0.202128017901E+03    0.49252E-03   -0.16359E-02  2744   0.631E-01    0.844E-01
DAV:   5    -0.202128081495E+03   -0.63594E-04   -0.12025E-03  3024   0.175E-01    0.197E-01
DAV:   6    -0.202128028971E+03    0.52523E-04   -0.19976E-04  2888   0.652E-02    0.108E-01
DAV:   7    -0.202128033387E+03   -0.44151E-05   -0.89223E-05  2888   0.410E-02    0.193E-02
DAV:   8    -0.202128032560E+03    0.82663E-06   -0.40472E-06  1864   0.123E-02
   1 F= -.20212803E+03 E0= -.20212803E+03  d E =-.178376E-20

Ba2Sr4Br7Cl5, as DFT relaxed it:
Pm; a 8.018, b 4.603, c 13.930, α 90.0, β 90.3, γ 90.0
Ba 1a 0.001 0.000 0.999
Ba 1a 0.491 0.000 0.501
Sr 1a 0.503 0.000 0.166
Sr 1b 0.500 0.500 0.834
Sr 1a 0.999 0.000 0.672
Sr 1b 0.006 0.500 0.325
Br 1b 0.091 0.500 0.829
Br 1b 0.708 0.500 0.635
Br 1b 0.699 0.500 0.039
Br 1b 0.591 0.500 0.325
Br 1b 0.214 0.500 0.129
Br 1b 0.199 0.500 0.541
Br 1a 0.881 0.000 0.460
Cl 1a 0.367 0.000 0.712
Cl 1a 0.750 0.000 0.831
Cl 1a 0.382 0.000 0.961
Cl 1a 0.871 0.000 0.207
Cl 1a 0.252 0.000 0.326
Ba has 9 Br/Cl at 3.08–3.46 Å; Sr has 9 Br/Cl at 2.99–3.37 Å.

The relaxation of Ba2Sr4Br7Cl5 on the coarser k-mesh, printed by the script:
step   energy/eV  volume/Å³  force/(eV/Å)  pressure/GPa  cycles
   1  -301.45307    506.367        0.0267         0.658       8
   2   -301.4661    516.562         0.027        -0.141      17
   3  -301.46839    514.071        0.0011         0.036      15

VASP's OSZICAR for Ba2Sr4Br7Cl5, on the final 5×3×2 k-mesh:
       N       E                     dE             d eps       ncg     rms          rms(c)
DAV:   1    -0.301454747373E+03   -0.30145E+03   -0.39373E+00  2560   0.868E+00    0.160E+01
DAV:   2    -0.301471088097E+03   -0.16341E-01   -0.21924E-01  3632   0.311E+00    0.100E+01
DAV:   3    -0.301470288806E+03    0.79929E-03   -0.69545E-02  3088   0.119E+00    0.214E+00
DAV:   4    -0.301470625549E+03   -0.33674E-03   -0.31735E-02  3312   0.845E-01    0.112E+00
DAV:   5    -0.301470619794E+03    0.57546E-05   -0.20336E-03  3264   0.151E-01    0.541E-01
DAV:   6    -0.301470488608E+03    0.13119E-03   -0.38602E-04  3504   0.688E-02    0.477E-01
DAV:   7    -0.301470442533E+03    0.46075E-04   -0.39186E-04  3072   0.649E-02    0.114E-01
DAV:   8    -0.301470442244E+03    0.28897E-06   -0.76866E-05  3240   0.411E-02    0.785E-02
DAV:   9    -0.301470441256E+03    0.98834E-06   -0.34213E-06  1768   0.113E-02
   1 F= -.30147044E+03 E0= -.30147044E+03  d E =-.202359E-24

Ba2Sr4Br5Cl7, as DFT relaxed it:
Pm; a 7.956, b 4.562, c 13.789, α 90.0, β 90.1, γ 90.0
Ba 1a 0.992 0.000 0.337
Ba 1a 0.503 0.000 0.169
Sr 1b 0.002 0.500 0.996
Sr 1a 0.001 0.000 0.671
Sr 1b 0.500 0.500 0.504
Sr 1a 0.501 0.000 0.832
Br 1b 0.203 0.500 0.205
Br 1b 0.090 0.500 0.510
Br 1b 0.703 0.500 0.708
Br 1b 0.203 0.500 0.795
Br 1b 0.592 0.500 0.994
Cl 1a 0.749 0.000 0.509
Cl 1b 0.703 0.500 0.300
Cl 1a 0.376 0.000 0.381
Cl 1a 0.878 0.000 0.123
Cl 1a 0.252 0.000 0.995
Cl 1a 0.872 0.000 0.872
Cl 1a 0.371 0.000 0.631
Ba has 9 Br/Cl at 3.05–3.40 Å; Sr has 9 Br/Cl at 2.96–3.33 Å.

The relaxation of Ba2Sr4Br5Cl7 on the coarser k-mesh, printed by the script:
step   energy/eV  volume/Å³  force/(eV/Å)  pressure/GPa  cycles
   1  -288.23612    493.301        0.0272         0.653      12
   2  -288.24733    503.233         0.029        -0.168      14
   3  -288.24989    500.444        0.0014         0.032      16

VASP's OSZICAR for Ba2Sr4Br5Cl7, on the final 5×3×2 k-mesh:
       N       E                     dE             d eps       ncg     rms          rms(c)
DAV:   1    -0.288236038612E+03   -0.28824E+03   -0.38866E+00  2728   0.919E+00    0.152E+01
DAV:   2    -0.288268113096E+03   -0.32074E-01   -0.53450E-01  3560   0.339E+00    0.102E+01
DAV:   3    -0.288249036806E+03    0.19076E-01   -0.11042E-01  3096   0.202E+00    0.310E+00
DAV:   4    -0.288253464626E+03   -0.44278E-02   -0.82244E-02  2968   0.114E+00    0.962E-01
DAV:   5    -0.288252696928E+03    0.76770E-03   -0.60439E-03  3408   0.294E-01    0.461E-01
DAV:   6    -0.288251860200E+03    0.83673E-03   -0.17462E-03  3432   0.143E-01    0.236E-01
DAV:   7    -0.288251643871E+03    0.21633E-03   -0.97550E-04  3184   0.113E-01    0.581E-02
DAV:   8    -0.288251640338E+03    0.35329E-05   -0.20142E-04  3280   0.569E-02    0.401E-02
DAV:   9    -0.288251633941E+03    0.63973E-05   -0.34311E-05  2936   0.213E-02    0.304E-02
DAV:  10    -0.288251624978E+03    0.89624E-05   -0.83990E-06  2048   0.162E-02    0.308E-02
DAV:  11    -0.288251619636E+03    0.53422E-05   -0.56414E-05  3224   0.361E-02    0.316E-02
DAV:  12    -0.288251620788E+03   -0.11517E-05   -0.31930E-05  2608   0.173E-02
   1 F= -.28825162E+03 E0= -.28825162E+03  d E =-.181896E-17

BaBr2, as DFT relaxed it:
Pnma; a 8.249, b 4.933, c 9.920, α 90.0, β 90.0, γ 90.0
Ba 4c 0.249 0.250 0.880
Br 4c 0.029 0.250 0.171
Br 4c 0.356 0.750 0.069
Ba has 9 Br at 3.21–3.71 Å.

The relaxation of BaBr2 on the coarser k-mesh, printed by the script:
step   energy/eV  volume/Å³  force/(eV/Å)  pressure/GPa  cycles
   1  -244.61915    413.787        0.0305        -0.638       8
   2  -244.64027    405.565        0.0295        -0.094       8
   3  -244.64239    403.728        0.0052         0.022      10

VASP's OSZICAR for BaBr2, on the final 5×3×3 k-mesh:
       N       E                     dE             d eps       ncg     rms          rms(c)
DAV:   1    -0.244654944600E+03   -0.24465E+03   -0.28623E+00  1688   0.832E+00    0.126E+00
DAV:   2    -0.244657744754E+03   -0.28002E-02   -0.21378E-01  2696   0.274E+00    0.913E-01
DAV:   3    -0.244645583148E+03    0.12162E-01   -0.11990E-01  2272   0.111E+00    0.331E-01
DAV:   4    -0.244643234206E+03    0.23489E-02   -0.23485E-02  2180   0.702E-01    0.149E-01
DAV:   5    -0.244643543210E+03   -0.30900E-03   -0.11373E-03  2280   0.148E-01    0.824E-02
DAV:   6    -0.244643443774E+03    0.99435E-04   -0.60973E-04  2248   0.785E-02    0.148E-02
DAV:   7    -0.244643463681E+03   -0.19906E-04   -0.88374E-05  2224   0.384E-02    0.994E-03
DAV:   8    -0.244643463633E+03    0.47630E-07   -0.38572E-06  1480   0.951E-03
   1 F= -.24464346E+03 E0= -.24464346E+03  d E =-.318140E-11

SrCl2, as DFT relaxed it:
Fm-3m; a 6.952, b 6.952, c 6.952, α 90.0, β 90.0, γ 90.0
Sr 4a 0.000 0.000 0.000
Cl 8c 0.250 0.250 0.750
Sr has 8 Cl at 3.01 Å.

The relaxation of SrCl2 on the coarser k-mesh, printed by the script:
step  energy/eV  volume/Å³  force/(eV/Å)  pressure/GPa  cycles
   1  -39.74588     85.289             0        -0.532       8
   2  -39.74805     83.595             0          0.25      11
   3  -39.74831     83.998             0         0.042      10

VASP's OSZICAR for SrCl2, on the final 6×6×6 k-mesh:
       N       E                     dE             d eps       ncg     rms          rms(c)
DAV:   1    -0.397494506056E+02   -0.39749E+02   -0.57313E-01  1072   0.428E+00    0.785E+00
DAV:   2    -0.397487484388E+02    0.70217E-03   -0.10613E-02  1488   0.588E-01    0.437E+00
DAV:   3    -0.397483938182E+02    0.35462E-03   -0.47179E-03  1120   0.413E-01    0.383E-01
DAV:   4    -0.397483275602E+02    0.66258E-04   -0.53190E-04  1216   0.125E-01    0.362E-01
DAV:   5    -0.397483342155E+02   -0.66554E-05   -0.30353E-05  1360   0.344E-02    0.506E-02
DAV:   6    -0.397483377050E+02   -0.34895E-05   -0.40301E-06  1312   0.124E-02    0.381E-02
DAV:   7    -0.397483393153E+02   -0.16102E-05   -0.98214E-07  1120   0.599E-03    0.141E-03
DAV:   8    -0.397483389235E+02    0.39178E-06   -0.40353E-08   736   0.108E-03
   1 F= -.39748339E+02 E0= -.39748339E+02  d E =-.380526E-18

The lowest states of the two searches for Ba2Sr3Br5Cl5, in the potential:
group  atoms  Å³/atom  meV/atom
Amm2      15    28.21       0.0
Amm2      15    28.22       0.0
P1        30    28.32       4.3
Pm        15    28.34       4.4
Pm        15    28.33       4.5
Cm        30    28.37       5.5
Pm        15    28.40       6.0
Pm        30    28.29       8.5
Pm        30    28.34       8.8
Pm        30    28.31      10.1
Cm        30    28.30      10.5
Pm        30    28.36      11.2

The lowest of them:
Amm2; a 4.589, b 23.059, c 8.000, α 90.0, β 90.0, γ 90.0
Ba 4d 0.000 0.199 0.590
Sr 4e 0.500 0.099 0.091
Sr 2a 0.000 0.000 0.628
Br 2a 0.000 0.000 0.223
Br 4e 0.500 0.094 0.494
Br 4e 0.500 0.224 0.888
Cl 4d 0.000 0.104 0.848
Cl 4d 0.000 0.171 0.215
Cl 2b 0.500 0.000 0.862
Ba has 9 Br/Cl at 3.02–3.42 Å; Sr has 9 Br/Cl at 2.93–3.41 Å.

The lowest states of the two searches for BaSr3Br4Cl4, in the potential:
group  atoms  Å³/atom  meV/atom
P21/m     24    27.66       0.0
Pmc21     24    27.64       0.0
Pmc21     24    27.64       0.0
P-1       24    27.66       0.2
P-1       24    27.66       0.3
Cmc21     24    27.65       0.3
P21/m     24    27.66       0.5
Pm        24    27.66       0.7
Pm        24    27.66       0.7
P-1       24    27.66       0.8
P-1       24    27.66       0.8
P21/m     24    27.66       0.8

The lowest of them:
P21/m; a 12.019, b 4.606, c 12.123, α 90.0, β 98.5, γ 90.0
Ba 2e 0.696 0.250 0.070
Sr 2e 0.073 0.250 0.199
Sr 2e 0.427 0.750 0.311
Sr 2e 0.807 0.750 0.430
Br 2e 0.905 0.750 0.070
Br 2e 0.427 0.250 0.106
Br 2e 0.071 0.750 0.404
Br 2e 0.598 0.250 0.431
Cl 2e 0.643 0.750 0.221
Cl 2e 0.791 0.250 0.847
Cl 2e 0.712 0.750 0.642
Cl 2e 0.860 0.250 0.294
Ba has 9 Br/Cl at 3.06–3.41 Å; Sr has 9 Br/Cl at 2.93–3.41 Å.

The lowest states of the two searches for BaSrBr2Cl2, in the potential:
group  atoms  Å³/atom  meV/atom
P21/m     12    28.58       0.0
P21/m     12    28.58       0.0
Cc        24    28.58       0.6
Pm        24    28.58       0.6
P21       24    28.59       0.8
P21/m     24    28.59       0.8
Pmc21     12    28.59       0.9
Pmc21     12    28.59       0.9
P1        24    28.59       0.9
P1        24    28.59       1.1
Pm        24    28.59       1.4
Pm        24    28.61       1.4

The lowest of them:
P21/m; a 7.952, b 4.669, c 9.238, α 90.0, β 91.0, γ 90.0
Ba 2e 0.764 0.750 0.625
Sr 2e 0.266 0.750 0.882
Br 2e 0.530 0.750 0.323
Br 2e 0.027 0.750 0.164
Cl 2e 0.640 0.750 0.941
Cl 2e 0.148 0.750 0.578
Ba has 9 Br/Cl at 3.08–3.45 Å; Sr has 9 Br/Cl at 2.94–3.43 Å.

The lowest states of the two searches for Ba2Sr4Br5Cl7, in the potential:
group  atoms  Å³/atom  meV/atom
Pm        18    27.41       0.0
Pm        18    27.40       0.6
Pm        18    27.40       0.7
Pm        18    27.41       1.3
Pm        18    27.41       1.9
Pm        18    27.59       2.1
Cm        18    27.44       3.5
P1        36    27.49       4.8
P1        36    27.50       5.3
P1        18    27.54       6.1
P1        36    27.81       7.3
P1        36    27.55       7.3

The lowest of them:
Pm; a 7.915, b 4.543, c 13.718, α 90.0, β 90.1, γ 90.0
Ba 1a 0.008 0.000 0.663
Ba 1a 0.497 0.000 0.831
Sr 1b 0.999 0.500 0.004
Sr 1a 0.999 0.000 0.329
Sr 1b 0.500 0.500 0.495
Sr 1a 0.499 0.000 0.167
Br 1b 0.797 0.500 0.795
Br 1b 0.911 0.500 0.490
Br 1b 0.297 0.500 0.292
Br 1b 0.797 0.500 0.205
Br 1b 0.408 0.500 0.006
Cl 1a 0.251 0.000 0.491
Cl 1b 0.297 0.500 0.700
Cl 1a 0.624 0.000 0.619
Cl 1a 0.122 0.000 0.877
Cl 1a 0.747 0.000 0.005
Cl 1a 0.128 0.000 0.128
Cl 1a 0.629 0.000 0.369
Ba has 9 Br/Cl at 3.03–3.38 Å; Sr has 9 Br/Cl at 2.94–3.31 Å.

The lowest states of the two searches for Ba2Sr4Br7Cl5, in the potential:
group  atoms  Å³/atom  meV/atom
Pm        18    28.13       0.0
Pm        18    28.14       0.2
Pm        36    28.13       0.2
Pm        18    28.14       0.2
Cm        18    28.17       0.3
P1        36    28.14       0.6
Imm2      18    28.18       1.0
P1        36    28.20       2.0
Cm        18    28.18       2.2
Cm        18    28.18       2.2
Cm        36    28.18       2.4
P1        36    28.22       2.8

The lowest of them:
Pm; a 7.974, b 4.584, c 13.853, α 90.0, β 90.3, γ 90.0
Ba 1a 0.999 0.000 0.001
Ba 1a 0.509 0.000 0.499
Sr 1a 0.497 0.000 0.834
Sr 1b 0.500 0.500 0.166
Sr 1a 0.000 0.000 0.328
Sr 1b 0.994 0.500 0.675
Br 1b 0.909 0.500 0.170
Br 1b 0.292 0.500 0.366
Br 1b 0.301 0.500 0.961
Br 1b 0.410 0.500 0.675
Br 1b 0.787 0.500 0.872
Br 1b 0.800 0.500 0.459
Br 1a 0.119 0.000 0.540
Cl 1a 0.634 0.000 0.288
Cl 1a 0.250 0.000 0.170
Cl 1a 0.618 0.000 0.039
Cl 1a 0.130 0.000 0.793
Cl 1a 0.747 0.000 0.674
Ba has 9 Br/Cl at 3.06–3.44 Å; Sr has 9 Br/Cl at 2.97–3.35 Å.

The lowest states of the two searches for BaSr4Br5Cl5, in the potential:
group  atoms  Å³/atom  meV/atom
Pm        15    27.53       0.0
P1        30    27.64       4.1
Pm        15    27.69       5.3
P1        30    27.61       7.5
P1        30    27.61       7.6
Pm        30    27.84       8.3
P1        60    29.80      18.9
P-1       60    29.86      19.1
P2        60    29.65      19.2
P1        60    29.85      19.3
P1        60    29.71      19.6
P1        60    30.05      21.5

The lowest of them:
Pm; a 7.914, b 4.572, c 12.073, α 90.0, β 109.0, γ 90.0
Ba 1a 0.192 0.000 0.396
Sr 1b 0.994 0.500 0.999
Sr 1a 0.592 0.000 0.196
Sr 1b 0.792 0.500 0.597
Sr 1a 0.431 0.000 0.801
Br 1b 0.398 0.500 0.994
Br 1b 0.906 0.500 0.244
Br 1b 0.471 0.500 0.344
Br 1b 0.200 0.500 0.608
Br 1a 0.026 0.000 0.799
Cl 1b 0.665 0.500 0.799
Cl 1a 0.753 0.000 0.012
Cl 1a 0.198 0.000 0.140
Cl 1a 0.840 0.000 0.450
Cl 1a 0.546 0.000 0.590
Ba has 9 Br/Cl at 3.01–3.41 Å; Sr has 9 Br/Cl at 2.91–3.42 Å.
